# The filling of voids for F1-1: KRbAgSn3F9

Its self-consistent runs, the preliminary ones and those for corrections included. Energies and band edges depend on the cutoff and k-points, and different programs and functionals share no zero
| Program | Functional | Cutoff (eV) | Cell | Å³/atom | k-points | Energy (eV) | Pressure (GPa) | Largest force (eV/Å) |
| --- | --- | --- | --- | --- | --- | --- | --- | --- |
| VASP | r2scan+rvv10 (spin) | 500 | Rb2K2Ag2Sn6F18 | 18.292 | 7 | −357.43280 |  | 0.0358 |
| VASP | r2scan+rvv10 | 600 | Rb2K2Ag2Sn6F18 | 18.251 | 6 | −357.45248 | −0.028 | 0.0205 |
| VASP | r2scan+rvv10 (spin) | 500 | Rb2K2Ag2Sn6F18H1 | 18.231 | 7 | −359.35941 |  | 0.8444 |
| VASP | r2scan+rvv10 | 600 | Rb2K2Ag2Sn6F18H1 | 17.953 | 10 | −359.59556 | 0.015 | 0.0388 |
| VASP | r2scan+rvv10 (spin) | 500 | Rb2K2Ag2Sn6F18H1 | 18.234 | 7 | −359.13582 |  | 3.2583 |
| VASP | r2scan+rvv10 | 600 | Rb2K2Ag2Sn6F18H1 | 17.944 | 10 | −359.58911 | 0.062 | 0.0363 |
| VASP | r2scan+rvv10 (spin) | 500 | Rb2K2Ag2Sn6F18H1 | 17.953 | 7 | −359.56205 |  | 0.0503 |
| VASP | r2scan+rvv10 | 600 | Rb2K2Ag2Sn6F18H1 | 17.934 | 22 | −359.57462 | −0.025 | 0.0188 |
| VASP | r2scan+rvv10 (spin) | 500 | Rb2K2Ag2Sn6F18H1 | 17.934 | 13 | −359.55677 |  | 0.0280 |
| VASP | r2scan+rvv10 | 500 | Rb2K2Ag2Sn6F18H1 | 17.934 | 13 | −359.55677 |  | 0.0288 |
| VASP | r2scan+rvv10 (spin) | 500 | Rb2K2Ag2Sn6F18H1 | 17.934 | 13 | −359.55678 |  | 0.0286 |
| VASP | r2scan+rvv10 | 600 | Rb2K2Ag2Sn6F18H1 | 17.934 | 46 | −359.57354 | −0.036 | 0.0179 |
| VASP | r2scan+rvv10 (spin) | 500 | H2 | 11.780 | 30 | −6.81535 |  | 0.0908 |
| VASP | r2scan+rvv10 | 600 | H2 | 12.342 | 18 | −6.82594 | −0.005 | 0.0026 |
| VASP | r2scan+rvv10 | 600 | H2 | 92.855 | 18 | −6.81724 | 0.263 | 0.1969 |
| VASP | r2scan+rvv10 | 600 | H2 | 10.128 | 6 | −6.82795 | −0.078 | 0.0273 |
| VASP | r2scan+rvv10 | 600 | H2 | 68.212 | 22 | −6.81748 | 0.245 | 0.1396 |
| VASP | r2scan+rvv10 | 600 | H2 | 10.020 | 6 | −6.82758 | 0.103 | 0.0487 |
| VASP | r2scan+rvv10 (spin) | 500 | Sn8F16 | 18.086 | 6 | −297.78426 |  | 0.1090 |
| VASP | r2scan+rvv10 | 600 | Sn8F16 | 16.644 | 6 | −297.94433 | 0.050 | 0.0166 |
| VASP | r2scan+rvv10 | 600 | Sn8F16 | 16.644 | 20 | −297.94748 | 0.074 | 0.0172 |
| VASP | r2scan+rvv10 (spin) | 500 | K6Sn12F30 | 18.760 | 6 | −551.45131 |  | 0.1318 |
| VASP | r2scan+rvv10 | 600 | K6Sn12F30 | 17.884 | 3 | −551.68063 | −0.007 | 0.0379 |
| VASP | r2scan+rvv10 | 600 | K6Sn12F30 | 17.884 | 14 | −551.68095 | 0.012 | 0.0380 |
| VASP | r2scan+rvv10 (spin) | 500 | Rb2Sn1F6 | 16.778 | 10 | −100.25973 |  | 0.0145 |
| VASP | r2scan+rvv10 | 600 | Rb2Sn1F6 | 16.288 | 10 | −100.26470 | 0.036 | 0.0034 |
| VASP | r2scan+rvv10 | 600 | Rb2Sn1F6 | 16.288 | 26 | −100.26625 | 0.010 | 0.0045 |
| VASP | r2scan+rvv10 | 600 | Rb2K2Ag2Sn6F18H1 | 17.934 | 46 | −359.57351 | −0.018 | 0.0208 |
